# A comparison of methods: Hg3Bi5Cl28 (part 2 of 2)

The nominal charges in Hg3Bi5Cl28 are Hg +1, Bi +5 and Cl -1.

VASP's OUTCAR for polymorph S489, relaxed in r2SCAN+rVV10
  FREE ENERGIE OF THE ION-ELECTRON SYSTEM (eV)
  ---------------------------------------------------
  free  energy   TOTEN  =      -626.96603993 eV
  energy  without entropy=     -626.96603993  energy(sigma->0) =     -626.96603993
  in kB      -0.41484    -0.66497    -0.75223     0.02896     0.08833    -0.09930
  external pressure =       -0.61 kB  Pullay stress =        0.00 kB
 VOLUME and BASIS-vectors are now :
 -----------------------------------------------------------------------------
  energy-cutoff  :      600.00
  volume of cell :     1018.57
      direct lattice vectors                 reciprocal lattice vectors
    10.205196854  0.074186713 -0.073247069     0.097870123 -0.025394477 -0.042323339
     2.712847785 10.326004740  0.077575490    -0.000759182  0.097098146 -0.007429812
     4.378013778  0.773388129  9.659846507     0.000748210 -0.000972325  0.103260058
  length of vectors
    10.205729353 10.676700564 10.633803100     0.109611612  0.097384950  0.103267346

VASP's OUTCAR for polymorph S486, relaxed in r2SCAN+D3(BJ)
  FREE ENERGIE OF THE ION-ELECTRON SYSTEM (eV)
  ---------------------------------------------------
  free  energy   TOTEN  =      -641.44672233 eV
  energy  without entropy=     -641.44649446  energy(sigma->0) =     -641.44660839
 Edisp (eV)   -3.67249
  in kB      -0.43491    -0.26795    -0.20941     0.00060    -0.10814    -0.01988
  external pressure =       -0.30 kB  Pullay stress =        0.00 kB
 VOLUME and BASIS-vectors are now :
 -----------------------------------------------------------------------------
  energy-cutoff  :      600.00
  volume of cell :     1035.85
      direct lattice vectors                 reciprocal lattice vectors
    10.211109026 -0.012859399  0.014141016     0.097951816 -0.029665371 -0.040884929
     3.089958978 10.134557567  0.049448033     0.000133251  0.098663367 -0.006498026
     4.378115247  0.653665504 10.014768696    -0.000138967 -0.000445263  0.099942345
  length of vectors
    10.211126915 10.595260671 10.949464085     0.110209664  0.098877207  0.099943434

VASP's OUTCAR for polymorph S486, relaxed in r2SCAN+D4
  FREE ENERGIE OF THE ION-ELECTRON SYSTEM (eV)
  ---------------------------------------------------
  free  energy   TOTEN  =      -640.91083841 eV
  energy  without entropy=     -640.91057591  energy(sigma->0) =     -640.91070716
  Edisp (eV):   -3.10111
  in kB      -0.33989    -0.32669    -0.27695     0.01096     0.00604    -0.02484
  external pressure =       -0.31 kB  Pullay stress =        0.00 kB
 VOLUME and BASIS-vectors are now :
 -----------------------------------------------------------------------------
  energy-cutoff  :      600.00
  volume of cell :     1046.12
      direct lattice vectors                 reciprocal lattice vectors
    10.227665734 -0.000401425  0.022781135     0.097863383 -0.029583827 -0.040640904
     3.107383853 10.164041555  0.083852626     0.000018931  0.098436080 -0.006764695
     4.394381522  0.691741705 10.078138933    -0.000221373 -0.000752140  0.099372820
  length of vectors
    10.227691113 10.628763165 11.016259797     0.110018760  0.098668249  0.099375913

VASP's OUTCAR for polymorph S486, relaxed in r2SCAN+rVV10
  FREE ENERGIE OF THE ION-ELECTRON SYSTEM (eV)
  ---------------------------------------------------
  free  energy   TOTEN  =      -627.05237470 eV
  energy  without entropy=     -627.05229897  energy(sigma->0) =     -627.05233683
  in kB      -0.48386    -0.52464    -0.56156     0.02768    -0.00924     0.09886
  external pressure =       -0.52 kB  Pullay stress =        0.00 kB
 VOLUME and BASIS-vectors are now :
 -----------------------------------------------------------------------------
  energy-cutoff  :      600.00
  volume of cell :     1014.08
      direct lattice vectors                 reciprocal lattice vectors
    10.143715208  0.016536707 -0.090739759     0.098252963 -0.029728201 -0.042335737
     3.066302613 10.096867280  0.026257104    -0.000211624  0.099119434 -0.005593444
     4.423995108  0.566394936  9.869504036     0.000903896 -0.000537020  0.100947862
  length of vectors
    10.144134531 10.552233414 10.830496104     0.111039296  0.099277357  0.100953337

VASP's OUTCAR for polymorph S370, relaxed in r2SCAN+D3(BJ)
  FREE ENERGIE OF THE ION-ELECTRON SYSTEM (eV)
  ---------------------------------------------------
  free  energy   TOTEN  =      -641.69660971 eV
  energy  without entropy=     -641.69660971  energy(sigma->0) =     -641.69660971
 Edisp (eV)   -3.71223
  in kB      -0.34003    -0.32427    -0.31579     0.04688    -0.01413    -0.01235
  external pressure =       -0.33 kB  Pullay stress =        0.00 kB
 VOLUME and BASIS-vectors are now :
 -----------------------------------------------------------------------------
  energy-cutoff  :      600.00
  volume of cell :     1022.18
      direct lattice vectors                 reciprocal lattice vectors
    10.461692827  0.011148343 -0.024192724     0.095560805 -0.018539226 -0.019794722
     1.996477975 10.296527630 -0.005284561    -0.000194951  0.097137627 -0.039540605
     2.714773180  3.866286808  9.484748118     0.000243638  0.000006834  0.105359905
  length of vectors
    10.461726740 10.488299837 10.596160340     0.099334795  0.104877147  0.105360187

VASP's OUTCAR for polymorph S370, relaxed in r2SCAN+D4
  FREE ENERGIE OF THE ION-ELECTRON SYSTEM (eV)
  ---------------------------------------------------
  free  energy   TOTEN  =      -641.15167617 eV
  energy  without entropy=     -641.15167617  energy(sigma->0) =     -641.15167617
  Edisp (eV):   -3.13132
  in kB      -0.47797    -0.40512    -0.41109    -0.02900     0.04930     0.01728
  external pressure =       -0.43 kB  Pullay stress =        0.00 kB
 VOLUME and BASIS-vectors are now :
 -----------------------------------------------------------------------------
  energy-cutoff  :      600.00
  volume of cell :     1032.47
      direct lattice vectors                 reciprocal lattice vectors
    10.493238106  0.022634000 -0.039942528     0.095264953 -0.018588114 -0.019600284
     2.013761216 10.336968495 -0.015504010    -0.000358453  0.096750983 -0.039343227
     2.712987971  3.876989753  9.509390060     0.000399559  0.000079666  0.105012743
  length of vectors
    10.493338537 10.531305345 10.621669011     0.099020707  0.104445060  0.105013534

VASP's OUTCAR for polymorph S370, relaxed in r2SCAN+rVV10
  FREE ENERGIE OF THE ION-ELECTRON SYSTEM (eV)
  ---------------------------------------------------
  free  energy   TOTEN  =      -627.34327311 eV
  energy  without entropy=     -627.34327311  energy(sigma->0) =     -627.34327311
  in kB      -0.77394    -0.72297    -0.75900     0.03096    -0.06947     0.01340
  external pressure =       -0.75 kB  Pullay stress =        0.00 kB
 VOLUME and BASIS-vectors are now :
 -----------------------------------------------------------------------------
  energy-cutoff  :      600.00
  volume of cell :     1005.55
      direct lattice vectors                 reciprocal lattice vectors
    10.429147338  0.042259578  0.076262592     0.096244410 -0.018095330 -0.039107443
     1.931330611 10.231546848  0.018834335    -0.000249394  0.097821009 -0.020100400
     4.212521448  1.955103576  9.462479959    -0.000775183 -0.000048866  0.106035735
  length of vectors
    10.429511784 10.412249688 10.540697032     0.105450555  0.099865100  0.106038579

VASP's OUTCAR for polymorph S707, relaxed in r2SCAN+D3(BJ)
  FREE ENERGIE OF THE ION-ELECTRON SYSTEM (eV)
  ---------------------------------------------------
  free  energy   TOTEN  =      -641.40499643 eV
  energy  without entropy=     -641.40492710  energy(sigma->0) =     -641.40496177
 Edisp (eV)   -3.69524
  in kB      -0.78922    -0.59613    -0.60033    -0.04704     0.13316     0.04050
  external pressure =       -0.66 kB  Pullay stress =        0.00 kB
 VOLUME and BASIS-vectors are now :
 -----------------------------------------------------------------------------
  energy-cutoff  :      600.00
  volume of cell :     1029.83
      direct lattice vectors                 reciprocal lattice vectors
    10.326088033 -0.017094284  0.015366294     0.096853277 -0.029505834 -0.040337719
     3.082799281 10.060927780  0.042717869     0.000172593  0.099364640 -0.005443484
     4.293121744  0.535777784  9.916136759    -0.000150830 -0.000382331  0.100931683
  length of vectors
    10.326113616 10.522725123 10.818859476     0.108987536  0.099513783  0.100932520

VASP's OUTCAR for polymorph S707, relaxed in r2SCAN+D4
  FREE ENERGIE OF THE ION-ELECTRON SYSTEM (eV)
  ---------------------------------------------------
  free  energy   TOTEN  =      -640.86538528 eV
  energy  without entropy=     -640.86533855  energy(sigma->0) =     -640.86536192
  Edisp (eV):   -3.10694
  in kB      -0.55874    -0.51073    -0.48771    -0.00415     0.00754    -0.00458
  external pressure =       -0.52 kB  Pullay stress =        0.00 kB
 VOLUME and BASIS-vectors are now :
 -----------------------------------------------------------------------------
  energy-cutoff  :      600.00
  volume of cell :     1044.23
      direct lattice vectors                 reciprocal lattice vectors
    10.364152656 -0.012950925  0.037526788     0.096595328 -0.029260631 -0.040175979
     3.098273526 10.103299275  0.090846188     0.000144738  0.098985450 -0.005812650
     4.330335743  0.580236515  9.988857225    -0.000364212 -0.000790320  0.100315352
  length of vectors
    10.364228687 10.568074948 10.902557073     0.108632183  0.099156074  0.100319127

VASP's OUTCAR for polymorph S707, relaxed in r2SCAN+rVV10
  FREE ENERGIE OF THE ION-ELECTRON SYSTEM (eV)
  ---------------------------------------------------
  free  energy   TOTEN  =      -627.01750719 eV
  energy  without entropy=     -627.01735546  energy(sigma->0) =     -627.01743133
  in kB      -0.06189     0.22117     0.03416    -0.05481    -0.01427    -0.10459
  external pressure =        0.06 kB  Pullay stress =        0.00 kB
 VOLUME and BASIS-vectors are now :
 -----------------------------------------------------------------------------
  energy-cutoff  :      600.00
  volume of cell :     1006.76
      direct lattice vectors                 reciprocal lattice vectors
    10.244066321  0.078912904 -0.041324101     0.097673784 -0.028931375 -0.041291677
     2.998074206 10.033473458  0.061781765    -0.000787425  0.099928608 -0.004374732
     4.281545658  0.462920132  9.803473221     0.000416682 -0.000751706  0.101858180
  length of vectors
    10.244453607 10.472003417 10.707661531     0.109919038  0.100027422  0.101861806

VASP's OUTCAR for polymorph S862, relaxed in r2SCAN+D3(BJ)
  FREE ENERGIE OF THE ION-ELECTRON SYSTEM (eV)
  ---------------------------------------------------
  free  energy   TOTEN  =      -641.40527546 eV
  energy  without entropy=     -641.40527546  energy(sigma->0) =     -641.40527546
 Edisp (eV)   -3.61883
  in kB       0.22164    -0.10232    -0.03271     0.13375     0.17869     0.18903
  external pressure =        0.03 kB  Pullay stress =        0.00 kB
 VOLUME and BASIS-vectors are now :
 -----------------------------------------------------------------------------
  energy-cutoff  :      600.00
  volume of cell :     1051.52
      direct lattice vectors                 reciprocal lattice vectors
    10.299422540  0.002631403 -0.040022709     0.096994889 -0.041739914 -0.027946421
     4.160830692  9.660660989  0.012314749    -0.000089132  0.103571534 -0.016127699
     3.751442440  1.647523713 10.559607929     0.000367731 -0.000278988  0.094613372
  length of vectors
    10.299500638 10.518604206 11.326648860     0.109230176  0.104819718  0.094614498

VASP's OUTCAR for polymorph S862, relaxed in r2SCAN+D4
  FREE ENERGIE OF THE ION-ELECTRON SYSTEM (eV)
  ---------------------------------------------------
  free  energy   TOTEN  =      -640.88020464 eV
  energy  without entropy=     -640.88020464  energy(sigma->0) =     -640.88020464
  Edisp (eV):   -3.05094
  in kB      -0.54444    -0.58793    -0.57070    -0.00149     0.00575    -0.00074
  external pressure =       -0.57 kB  Pullay stress =        0.00 kB
 VOLUME and BASIS-vectors are now :
 -----------------------------------------------------------------------------
  energy-cutoff  :      600.00
  volume of cell :     1064.80
      direct lattice vectors                 reciprocal lattice vectors
    10.330728694 -0.004652865 -0.059616704     0.096621007 -0.041390805 -0.027542674
     4.166659142  9.707734295  0.028169694    -0.000047685  0.103078437 -0.016308050
     3.741782442  1.679209603 10.602854144     0.000543398 -0.000506587  0.094202691
  length of vectors
    10.330901758 10.564182272 11.368429827     0.108661937  0.104360524  0.094205620

VASP's OUTCAR for polymorph S862, relaxed in r2SCAN+rVV10
  FREE ENERGIE OF THE ION-ELECTRON SYSTEM (eV)
  ---------------------------------------------------
  free  energy   TOTEN  =      -626.98283059 eV
  energy  without entropy=     -626.98283059  energy(sigma->0) =     -626.98283059
  in kB       0.04962     0.12558     0.03746     0.05788    -0.03713     0.01058
  external pressure =        0.07 kB  Pullay stress =        0.00 kB
 VOLUME and BASIS-vectors are now :
 -----------------------------------------------------------------------------
  energy-cutoff  :      600.00
  volume of cell :     1033.28
      direct lattice vectors                 reciprocal lattice vectors
    10.260006743  0.000737946  0.004750576     0.097482082 -0.042089081 -0.028578178
     4.141767661  9.594183901 -0.002178272    -0.000000099  0.104226229 -0.015975617
     3.772491433  1.609163880 10.498293252    -0.000044112  0.000040671  0.095263196
  length of vectors
    10.260007870 10.450005207 11.270992024     0.109958899  0.105443479  0.095263214

VASP's OUTCAR for Cl, relaxed in r2SCAN+D3(BJ)
  FREE ENERGIE OF THE ION-ELECTRON SYSTEM (eV)
  ---------------------------------------------------
  free  energy   TOTEN  =       -24.89473240 eV
  energy  without entropy=      -24.89473240  energy(sigma->0) =      -24.89473240
 Edisp (eV)   -0.33161
  in kB      -0.11359    -0.28101    -0.11208     0.00000     0.00000     0.00000
  external pressure =       -0.17 kB  Pullay stress =        0.00 kB
 VOLUME and BASIS-vectors are now :
 -----------------------------------------------------------------------------
  energy-cutoff  :      600.00
  volume of cell :      105.54
      direct lattice vectors                 reciprocal lattice vectors
     3.160324791 -2.040337466  0.000000000     0.158211587 -0.245057501  0.000000000
     3.160324791  2.040337466  0.000000000     0.158211587  0.245057501 -0.000000000
     0.000000000  0.000000000  8.183906773    -0.000000000  0.000000000  0.122191030
  length of vectors
     3.761732281  3.761732281  8.183906773     0.291691763  0.291691763  0.122191030

VASP's OUTCAR for Cl, relaxed in r2SCAN+D4
  FREE ENERGIE OF THE ION-ELECTRON SYSTEM (eV)
  ---------------------------------------------------
  free  energy   TOTEN  =       -24.85917082 eV
  energy  without entropy=      -24.85917082  energy(sigma->0) =      -24.85917082
  Edisp (eV):   -0.29376
  in kB       0.02581    -0.17476     0.01285     0.00000     0.00000     0.00000
  external pressure =       -0.05 kB  Pullay stress =        0.00 kB
 VOLUME and BASIS-vectors are now :
 -----------------------------------------------------------------------------
  energy-cutoff  :      600.00
  volume of cell :      106.33
      direct lattice vectors                 reciprocal lattice vectors
     3.171345547 -2.045468712  0.000000000     0.157661785 -0.244442751  0.000000000
     3.171345547  2.045468712  0.000000000     0.157661785  0.244442751 -0.000000000
     0.000000000  0.000000000  8.195633541    -0.000000000  0.000000000  0.122016193
  length of vectors
     3.773774613  3.773774613  8.195633541     0.290877117  0.290877117  0.122016193

VASP's OUTCAR for Cl, relaxed in r2SCAN+rVV10
  FREE ENERGIE OF THE ION-ELECTRON SYSTEM (eV)
  ---------------------------------------------------
  free  energy   TOTEN  =       -23.72257077 eV
  energy  without entropy=      -23.72257077  energy(sigma->0) =      -23.72257077
  in kB      -0.32239    -0.33349    -0.32488     0.00000     0.00000     0.00000
  external pressure =       -0.33 kB  Pullay stress =        0.00 kB
 VOLUME and BASIS-vectors are now :
 -----------------------------------------------------------------------------
  energy-cutoff  :      600.00
  volume of cell :      102.33
      direct lattice vectors                 reciprocal lattice vectors
     3.116541768 -2.017178956  0.000000000     0.160434237 -0.247870918  0.000000000
     3.116541768  2.017178956  0.000000000     0.160434237  0.247870918 -0.000000000
     0.000000000  0.000000000  8.138368812    -0.000000000  0.000000000  0.122874746
  length of vectors
     3.712390542  3.712390542  8.138368812     0.295261133  0.295261133  0.122874746

VASP's OUTCAR for BiCl3, relaxed in r2SCAN+D3(BJ)
  FREE ENERGIE OF THE ION-ELECTRON SYSTEM (eV)
  ---------------------------------------------------
  free  energy   TOTEN  =      -326.01737369 eV
  energy  without entropy=     -326.01737369  energy(sigma->0) =     -326.01737369
 Edisp (eV)   -1.95968
  in kB      -0.62133    -0.84462    -0.58609     0.00000     0.00000    -0.00000
  external pressure =       -0.68 kB  Pullay stress =        0.00 kB
 VOLUME and BASIS-vectors are now :
 -----------------------------------------------------------------------------
  energy-cutoff  :      600.00
  volume of cell :      421.02
      direct lattice vectors                 reciprocal lattice vectors
     0.000000000  0.000000000  6.286692502     0.000000000  0.000000000  0.159066154
     7.557141530  0.000000000  0.000000000     0.132325165  0.000000000  0.000000000
     0.000000000  8.861813112  0.000000000     0.000000000  0.112843725  0.000000000
  length of vectors
     6.286692502  7.557141530  8.861813112     0.159066154  0.132325165  0.112843725

VASP's OUTCAR for BiCl3, relaxed in r2SCAN+D4
  FREE ENERGIE OF THE ION-ELECTRON SYSTEM (eV)
  ---------------------------------------------------
  free  energy   TOTEN  =      -325.71714269 eV
  energy  without entropy=     -325.71714269  energy(sigma->0) =     -325.71714269
  Edisp (eV):   -1.63409
  in kB      -0.68230    -0.91191    -0.57023     0.00000     0.00000     0.00000
  external pressure =       -0.72 kB  Pullay stress =        0.00 kB
 VOLUME and BASIS-vectors are now :
 -----------------------------------------------------------------------------
  energy-cutoff  :      600.00
  volume of cell :      427.54
      direct lattice vectors                 reciprocal lattice vectors
     0.000000000  0.000000000  6.319345304     0.000000000  0.000000000  0.158244241
     7.601484115  0.000000000  0.000000000     0.131553258  0.000000000  0.000000000
     0.000000000  8.900242275  0.000000000     0.000000000  0.112356492  0.000000000
  length of vectors
     6.319345304  7.601484115  8.900242275     0.158244241  0.131553258  0.112356492

VASP's OUTCAR for BiCl3, relaxed in r2SCAN+rVV10
  FREE ENERGIE OF THE ION-ELECTRON SYSTEM (eV)
  ---------------------------------------------------
  free  energy   TOTEN  =      -319.56058617 eV
  energy  without entropy=     -319.56058617  energy(sigma->0) =     -319.56058617
  in kB      -0.18298    -0.58568    -0.34516     0.00000     0.00000     0.00000
  external pressure =       -0.37 kB  Pullay stress =        0.00 kB
 VOLUME and BASIS-vectors are now :
 -----------------------------------------------------------------------------
  energy-cutoff  :      600.00
  volume of cell :      415.80
      direct lattice vectors                 reciprocal lattice vectors
     0.000000000  0.000000000  6.255707904     0.000000000  0.000000000  0.159854011
     7.513030767  0.000000000  0.000000000     0.133102077  0.000000000  0.000000000
     0.000000000  8.846847670  0.000000000     0.000000000  0.113034613  0.000000000
  length of vectors
     6.255707904  7.513030767  8.846847670     0.159854011  0.133102077  0.113034613

VASP's OUTCAR for HgCl2, relaxed in r2SCAN+D3(BJ)
  FREE ENERGIE OF THE ION-ELECTRON SYSTEM (eV)
  ---------------------------------------------------
  free  energy   TOTEN  =      -256.21139508 eV
  energy  without entropy=     -256.21139508  energy(sigma->0) =     -256.21139508
 Edisp (eV)   -1.33743
  in kB      -0.45136    -0.28584    -0.40844     0.00000     0.00000     0.00000
  external pressure =       -0.38 kB  Pullay stress =        0.00 kB
 VOLUME and BASIS-vectors are now :
 -----------------------------------------------------------------------------
  energy-cutoff  :      600.00
  volume of cell :      322.87
      direct lattice vectors                 reciprocal lattice vectors
     0.000000000  0.000000000 -4.306386336     0.000000000  0.000000000 -0.232213258
     0.000000000 -5.911843380  0.000000000     0.000000000 -0.169151978  0.000000000
   -12.681953198  0.000000000  0.000000000    -0.078852207  0.000000000  0.000000000
  length of vectors
     4.306386336  5.911843380 12.681953198     0.232213258  0.169151978  0.078852207

VASP's OUTCAR for HgCl2, relaxed in r2SCAN+D4
  FREE ENERGIE OF THE ION-ELECTRON SYSTEM (eV)
  ---------------------------------------------------
  free  energy   TOTEN  =      -255.97225569 eV
  energy  without entropy=     -255.97225569  energy(sigma->0) =     -255.97225569
  Edisp (eV):   -1.08335
  in kB      -0.55895    -0.61450    -0.64142     0.00000     0.00000     0.00000
  external pressure =       -0.60 kB  Pullay stress =        0.00 kB
 VOLUME and BASIS-vectors are now :
 -----------------------------------------------------------------------------
  energy-cutoff  :      600.00
  volume of cell :      327.06
      direct lattice vectors                 reciprocal lattice vectors
     0.000000000  0.000000000 -4.327920316    -0.000000000 -0.000000000 -0.231057859
     0.000000000 -5.937461485  0.000000000    -0.000000000 -0.168422145 -0.000000000
   -12.727442903  0.000000000  0.000000000    -0.078570378 -0.000000000 -0.000000000
  length of vectors
     4.327920316  5.937461485 12.727442903     0.231057859  0.168422145  0.078570378

VASP's OUTCAR for HgCl2, relaxed in r2SCAN+rVV10
  FREE ENERGIE OF THE ION-ELECTRON SYSTEM (eV)
  ---------------------------------------------------
  free  energy   TOTEN  =      -250.64713441 eV
  energy  without entropy=     -250.64713441  energy(sigma->0) =     -250.64713441
  in kB      -0.81718    -0.39493    -0.45079     0.00000    -0.00000     0.00000
  external pressure =       -0.55 kB  Pullay stress =        0.00 kB
 VOLUME and BASIS-vectors are now :
 -----------------------------------------------------------------------------
  energy-cutoff  :      600.00
  volume of cell :      317.24
      direct lattice vectors                 reciprocal lattice vectors
     0.000000000  0.000000000 -4.269991079    -0.000000000 -0.000000000 -0.234192527
     0.000000000 -5.873661968  0.000000000    -0.000000000 -0.170251541 -0.000000000
   -12.649033848  0.000000000  0.000000000    -0.079057421 -0.000000000 -0.000000000
  length of vectors
     4.269991079  5.873661968 12.649033848     0.234192527  0.170251541  0.079057421

VASP's OUTCAR for Cl2 gas, relaxed in r2SCAN+D3(BJ)
  FREE ENERGIE OF THE ION-ELECTRON SYSTEM (eV)
  ---------------------------------------------------
  free  energy   TOTEN  =       -12.08187564 eV
  energy  without entropy=      -12.08187564  energy(sigma->0) =      -12.08187564
 Edisp (eV)   -0.00716
  in kB      -0.02154    -0.02442    -0.03012    -0.00036    -0.00415    -0.00034
  external pressure =       -0.03 kB  Pullay stress =        0.00 kB
 VOLUME and BASIS-vectors are now :
 -----------------------------------------------------------------------------
  energy-cutoff  :      600.00
  volume of cell :     1809.25
      direct lattice vectors                 reciprocal lattice vectors
    11.042040000 -0.000000000  0.000000000     0.090562976 -0.000000000 -0.000000000
     0.000000000 12.307300000 -0.000000000     0.000000000  0.081252590 -0.000000000
     0.000000000  0.000000000 13.313300000     0.000000000  0.000000000  0.075112857
  length of vectors
    11.042040000 12.307300000 13.313300000     0.090562976  0.081252590  0.075112857

VASP's OUTCAR for Cl2 gas, relaxed in r2SCAN+D4
  FREE ENERGIE OF THE ION-ELECTRON SYSTEM (eV)
  ---------------------------------------------------
  free  energy   TOTEN  =       -12.08106553 eV
  energy  without entropy=      -12.08106553  energy(sigma->0) =      -12.08106553
  Edisp (eV):   -0.00635
  in kB      -0.02148    -0.02440    -0.03015    -0.00036    -0.00411    -0.00034
  external pressure =       -0.03 kB  Pullay stress =        0.00 kB
 VOLUME and BASIS-vectors are now :
 -----------------------------------------------------------------------------
  energy-cutoff  :      600.00
  volume of cell :     1809.25
      direct lattice vectors                 reciprocal lattice vectors
    11.042040000  0.000000000  0.000000000     0.090562976 -0.000000000 -0.000000000
     0.000000000 12.307300000  0.000000000     0.000000000  0.081252590 -0.000000000
     0.000000000  0.000000000 13.313300000     0.000000000  0.000000000  0.075112857
  length of vectors
    11.042040000 12.307300000 13.313300000     0.090562976  0.081252590  0.075112857

VASP's OUTCAR for Cl2 gas, relaxed in r2SCAN+rVV10
  FREE ENERGIE OF THE ION-ELECTRON SYSTEM (eV)
  ---------------------------------------------------
  free  energy   TOTEN  =       -11.44826154 eV
  energy  without entropy=      -11.44826154  energy(sigma->0) =      -11.44826154
  in kB      -0.02177    -0.02745    -0.03834    -0.00048    -0.00882    -0.00054
  external pressure =       -0.03 kB  Pullay stress =        0.00 kB
 VOLUME and BASIS-vectors are now :
 -----------------------------------------------------------------------------
  energy-cutoff  :      600.00
  volume of cell :     1809.25
      direct lattice vectors                 reciprocal lattice vectors
    11.042040000 -0.000000000  0.000000000     0.090562976 -0.000000000 -0.000000000
     0.000000000 12.307300000 -0.000000000     0.000000000  0.081252590  0.000000000
     0.000000000 -0.000000000 13.313300000     0.000000000  0.000000000  0.075112857
  length of vectors
    11.042040000 12.307300000 13.313300000     0.090562976  0.081252590  0.075112857

VASP's OUTCAR for HgCl2 gas, relaxed in r2SCAN+D3(BJ)
  FREE ENERGIE OF THE ION-ELECTRON SYSTEM (eV)
  ---------------------------------------------------
  free  energy   TOTEN  =       -63.15423315 eV
  energy  without entropy=      -63.15423315  energy(sigma->0) =      -63.15423315
 Edisp (eV)   -0.02105
  in kB      -0.01703    -0.01640    -0.01509    -0.00024     0.00711    -0.00035
  external pressure =       -0.02 kB  Pullay stress =        0.00 kB
 VOLUME and BASIS-vectors are now :
 -----------------------------------------------------------------------------
  energy-cutoff  :      600.00
  volume of cell :     2362.76
      direct lattice vectors                 reciprocal lattice vectors
    11.066680000 -0.000000000 -0.000000000     0.090361337 -0.000000000 -0.000000000
     0.000000000 14.559850000 -0.000000000     0.000000000  0.068682026  0.000000000
     0.000000000 -0.000000000 14.663740000     0.000000000  0.000000000  0.068195426
  length of vectors
    11.066680000 14.559850000 14.663740000     0.090361337  0.068682026  0.068195426

VASP's OUTCAR for HgCl2 gas, relaxed in r2SCAN+D4
  FREE ENERGIE OF THE ION-ELECTRON SYSTEM (eV)
  ---------------------------------------------------
  free  energy   TOTEN  =       -63.15061905 eV
  energy  without entropy=      -63.15061905  energy(sigma->0) =      -63.15061905
  Edisp (eV):   -0.01743
  in kB      -0.01685    -0.01641    -0.01510    -0.00024     0.00727    -0.00035
  external pressure =       -0.02 kB  Pullay stress =        0.00 kB
 VOLUME and BASIS-vectors are now :
 -----------------------------------------------------------------------------
  energy-cutoff  :      600.00
  volume of cell :     2362.76
      direct lattice vectors                 reciprocal lattice vectors
    11.066680000  0.000000000  0.000000000     0.090361337 -0.000000000 -0.000000000
     0.000000000 14.559850000 -0.000000000     0.000000000  0.068682026  0.000000000
     0.000000000 -0.000000000 14.663740000     0.000000000  0.000000000  0.068195426
  length of vectors
    11.066680000 14.559850000 14.663740000     0.090361337  0.068682026  0.068195426

VASP's OUTCAR for HgCl2 gas, relaxed in r2SCAN+rVV10
  FREE ENERGIE OF THE ION-ELECTRON SYSTEM (eV)
  ---------------------------------------------------
  free  energy   TOTEN  =       -61.69752095 eV
  energy  without entropy=      -61.69752095  energy(sigma->0) =      -61.69752095
  in kB      -0.01636    -0.02118    -0.02130    -0.00014     0.00130    -0.00025
  external pressure =       -0.02 kB  Pullay stress =        0.00 kB
 VOLUME and BASIS-vectors are now :
 -----------------------------------------------------------------------------
  energy-cutoff  :      600.00
  volume of cell :     2362.76
      direct lattice vectors                 reciprocal lattice vectors
    11.066680000 -0.000000000 -0.000000000     0.090361337 -0.000000000 -0.000000000
     0.000000000 14.559850000 -0.000000000     0.000000000  0.068682026  0.000000000
     0.000000000 -0.000000000 14.663740000     0.000000000  0.000000000  0.068195426
  length of vectors
    11.066680000 14.559850000 14.663740000     0.090361337  0.068682026  0.068195426

VASP's OUTCAR for BiCl3 gas, relaxed in r2SCAN+D3(BJ)
  FREE ENERGIE OF THE ION-ELECTRON SYSTEM (eV)
  ---------------------------------------------------
  free  energy   TOTEN  =       -80.22227439 eV
  energy  without entropy=      -80.22227439  energy(sigma->0) =      -80.22227439
 Edisp (eV)   -0.04565
  in kB      -0.03269    -0.02981    -0.03217    -0.00289     0.00188    -0.00293
  external pressure =       -0.03 kB  Pullay stress =        0.00 kB
 VOLUME and BASIS-vectors are now :
 -----------------------------------------------------------------------------
  energy-cutoff  :      600.00
  volume of cell :     2737.21
      direct lattice vectors                 reciprocal lattice vectors
    13.432710000  0.000000000  0.000000000     0.074445142 -0.000000000 -0.000000000
     0.000000000 14.270920000  0.000000000     0.000000000  0.070072567 -0.000000000
     0.000000000  0.000000000 14.278840000     0.000000000 -0.000000000  0.070033700
  length of vectors
    13.432710000 14.270920000 14.278840000     0.074445142  0.070072567  0.070033700

VASP's OUTCAR for BiCl3 gas, relaxed in r2SCAN+D4
  FREE ENERGIE OF THE ION-ELECTRON SYSTEM (eV)
  ---------------------------------------------------
  free  energy   TOTEN  =       -80.21636511 eV
  energy  without entropy=      -80.21636511  energy(sigma->0) =      -80.21636511
  Edisp (eV):   -0.03974
  in kB      -0.03264    -0.02980    -0.03221    -0.00293     0.00198    -0.00294
  external pressure =       -0.03 kB  Pullay stress =        0.00 kB
 VOLUME and BASIS-vectors are now :
 -----------------------------------------------------------------------------
  energy-cutoff  :      600.00
  volume of cell :     2737.21
      direct lattice vectors                 reciprocal lattice vectors
    13.432710000  0.000000000  0.000000000     0.074445142 -0.000000000 -0.000000000
     0.000000000 14.270920000  0.000000000     0.000000000  0.070072567 -0.000000000
     0.000000000  0.000000000 14.278840000     0.000000000 -0.000000000  0.070033700
  length of vectors
    13.432710000 14.270920000 14.278840000     0.074445142  0.070072567  0.070033700

VASP's OUTCAR for BiCl3 gas, relaxed in r2SCAN+rVV10
  FREE ENERGIE OF THE ION-ELECTRON SYSTEM (eV)
  ---------------------------------------------------
  free  energy   TOTEN  =       -78.53949499 eV
  energy  without entropy=      -78.53949499  energy(sigma->0) =      -78.53949499
  in kB      -0.03497    -0.03047    -0.03468    -0.00142    -0.00140     0.00056
  external pressure =       -0.03 kB  Pullay stress =        0.00 kB
 VOLUME and BASIS-vectors are now :
 -----------------------------------------------------------------------------
  energy-cutoff  :      600.00
  volume of cell :     2737.21
      direct lattice vectors                 reciprocal lattice vectors
    13.432710000  0.000000000 -0.000000000     0.074445142 -0.000000000 -0.000000000
     0.000000000 14.270920000  0.000000000    -0.000000000  0.070072567 -0.000000000
     0.000000000  0.000000000 14.278840000     0.000000000 -0.000000000  0.070033700
  length of vectors
    13.432710000 14.270920000 14.278840000     0.074445142  0.070072567  0.070033700
